# A comparison of methods: BaEuZnBr6

The nominal charges in BaEuZnBr6 are Ba +2, Eu +2, Zn +2 and Br -1.

VASP's OUTCAR for polymorph F1, relaxed in r2SCAN+D3(BJ)
  FREE ENERGIE OF THE ION-ELECTRON SYSTEM (eV)
  ---------------------------------------------------
  free  energy   TOTEN  =      -698.04793430 eV
  energy  without entropy=     -698.04793430  energy(sigma->0) =     -698.04793430
 Edisp (eV)   -4.28640
  in kB      -1.45365    -1.44450    -1.45791    -0.00862    -0.00110    -0.00863
  external pressure =       -1.45 kB  Pullay stress =        0.00 kB
 VOLUME and BASIS-vectors are now :
 -----------------------------------------------------------------------------
  energy-cutoff  :      600.00
  volume of cell :     1172.35
      direct lattice vectors                 reciprocal lattice vectors
    10.558858612  0.000079055 -0.000756635     0.094703860 -0.000124657 -0.046708735
     0.014187229 10.641822235  0.000364093    -0.000002432  0.093969697 -0.024115205
     5.149218296  2.677554208 10.433103610     0.000006868 -0.000003288  0.095846210
  length of vectors
    10.558858640 10.641831699 11.938735131     0.105596130  0.097014675  0.095846210

VASP's OUTCAR for polymorph F1, relaxed in r2SCAN+D4
  FREE ENERGIE OF THE ION-ELECTRON SYSTEM (eV)
  ---------------------------------------------------
  free  energy   TOTEN  =      -696.87017914 eV
  energy  without entropy=     -696.87017914  energy(sigma->0) =     -696.87017914
  Edisp (eV):   -3.08386
  in kB      -1.01146    -1.02827    -1.01830    -0.00552    -0.00138    -0.00990
  external pressure =       -1.02 kB  Pullay stress =        0.00 kB
 VOLUME and BASIS-vectors are now :
 -----------------------------------------------------------------------------
  energy-cutoff  :      600.00
  volume of cell :     1180.28
      direct lattice vectors                 reciprocal lattice vectors
    10.587151148  0.000528057 -0.005663384     0.094429218 -0.000126151 -0.046554870
     0.014678070 10.660008589  0.000886349    -0.000017551  0.093810580 -0.024063009
     5.158283537  2.682866012 10.455495487     0.000051151 -0.000008021  0.095620305
  length of vectors
    10.587152676 10.660018731 11.963404405     0.105281761  0.096847579  0.095620319

VASP's OUTCAR for polymorph F2, relaxed in r2SCAN+D3(BJ)
  FREE ENERGIE OF THE ION-ELECTRON SYSTEM (eV)
  ---------------------------------------------------
  free  energy   TOTEN  =      -697.98291963 eV
  energy  without entropy=     -697.98291963  energy(sigma->0) =     -697.98291963
 Edisp (eV)   -4.27612
  in kB      -1.50002    -1.45914    -1.05146    -0.00237     0.00425    -0.01203
  external pressure =       -1.34 kB  Pullay stress =        0.00 kB
 VOLUME and BASIS-vectors are now :
 -----------------------------------------------------------------------------
  energy-cutoff  :      600.00
  volume of cell :     1174.75
      direct lattice vectors                 reciprocal lattice vectors
     7.486498168 -0.005851358  0.002145671     0.133575989 -0.001347821 -0.011317874
     0.076383151  7.555815735  0.001684537     0.000103998  0.132347766 -0.001943086
     1.762723634  0.303522228 20.767897901    -0.000013809 -0.000010596  0.048152565
  length of vectors
     7.486500763  7.556201999 20.844781207     0.134061388  0.132362070  0.048152568

VASP's OUTCAR for polymorph F2, relaxed in r2SCAN+D4
  FREE ENERGIE OF THE ION-ELECTRON SYSTEM (eV)
  ---------------------------------------------------
  free  energy   TOTEN  =      -696.80789098 eV
  energy  without entropy=     -696.80789098  energy(sigma->0) =     -696.80789098
  Edisp (eV):   -3.07305
  in kB      -1.49872    -1.46899    -1.07801    -0.00770     0.00692    -0.01118
  external pressure =       -1.35 kB  Pullay stress =        0.00 kB
 VOLUME and BASIS-vectors are now :
 -----------------------------------------------------------------------------
  energy-cutoff  :      600.00
  volume of cell :     1184.33
      direct lattice vectors                 reciprocal lattice vectors
     7.507632084 -0.008329487  0.002646307     0.133200337 -0.001293128 -0.011295993
     0.074114282  7.575953923  0.006671980     0.000147160  0.131996922 -0.002024691
     1.768972551  0.317431324 20.823070849    -0.000016975 -0.000042129  0.048025741
  length of vectors
     7.507637171  7.576319376 20.900485786     0.133684709  0.132012532  0.048025762

VASP's OUTCAR for polymorph F2, relaxed in r2SCAN+rVV10
  FREE ENERGIE OF THE ION-ELECTRON SYSTEM (eV)
  ---------------------------------------------------
  free  energy   TOTEN  =      -682.61802309 eV
  energy  without entropy=     -682.61802309  energy(sigma->0) =     -682.61802309
  in kB      -1.06244    -0.98190    -0.43045    -0.09358    -0.01131    -0.02151
  external pressure =       -0.82 kB  Pullay stress =        0.00 kB
 VOLUME and BASIS-vectors are now :
 -----------------------------------------------------------------------------
  energy-cutoff  :      600.00
  volume of cell :     1166.57
      direct lattice vectors                 reciprocal lattice vectors
     7.469612004  0.004971567 -0.002543075     0.133872796 -0.001351579 -0.011355925
     0.077088523  7.539093755  0.011480766    -0.000088869  0.132645459 -0.001716273
     1.759918924  0.269210187 20.715301170     0.000016484 -0.000073680  0.048273053
  length of vectors
     7.469614092  7.539496607 20.791668795     0.134360371  0.132656592  0.048273112

VASP's OUTCAR for polymorph S267, relaxed in r2SCAN+D3(BJ)
  FREE ENERGIE OF THE ION-ELECTRON SYSTEM (eV)
  ---------------------------------------------------
  free  energy   TOTEN  =      -349.01975846 eV
  energy  without entropy=     -349.01975846  energy(sigma->0) =     -349.01975846
 Edisp (eV)   -2.11703
  in kB      -1.45881    -1.44919    -1.42648     0.01758    -0.01175    -0.01427
  external pressure =       -1.44 kB  Pullay stress =        0.00 kB
 VOLUME and BASIS-vectors are now :
 -----------------------------------------------------------------------------
  energy-cutoff  :      600.00
  volume of cell :      593.71
      direct lattice vectors                 reciprocal lattice vectors
     7.560090415 -0.006752601 -0.003694267     0.132255657 -0.001955899 -0.033043172
     0.113014350  7.608857621  0.001955948     0.000104813  0.131430835 -0.025744119
     2.608313545  2.019410980 10.320269893     0.000047323 -0.000025610  0.096889742
  length of vectors
     7.560094333  7.609697128 10.834633862     0.136335012  0.133928470  0.096889757

VASP's OUTCAR for polymorph S267, relaxed in r2SCAN+D4
  FREE ENERGIE OF THE ION-ELECTRON SYSTEM (eV)
  ---------------------------------------------------
  free  energy   TOTEN  =      -348.43875936 eV
  energy  without entropy=     -348.43875936  energy(sigma->0) =     -348.43875936
  Edisp (eV):   -1.52156
  in kB      -1.57867    -1.56943    -1.55077     0.02599    -0.02140    -0.00537
  external pressure =       -1.57 kB  Pullay stress =        0.00 kB
 VOLUME and BASIS-vectors are now :
 -----------------------------------------------------------------------------
  energy-cutoff  :      600.00
  volume of cell :      598.47
      direct lattice vectors                 reciprocal lattice vectors
     7.577413633 -0.012362710 -0.008436431     0.131931565 -0.001843679 -0.032853868
     0.107643278  7.627586877  0.004222454     0.000185302  0.131114675 -0.025701025
     2.606343554  2.025635684 10.352642721     0.000107436 -0.000054979  0.096577403
  length of vectors
     7.577428414  7.628347558 10.866160222     0.135973209  0.133610011  0.096577479

VASP's OUTCAR for polymorph S269, relaxed in r2SCAN+D3(BJ)
  FREE ENERGIE OF THE ION-ELECTRON SYSTEM (eV)
  ---------------------------------------------------
  free  energy   TOTEN  =      -348.98570822 eV
  energy  without entropy=     -348.98570822  energy(sigma->0) =     -348.98570822
 Edisp (eV)   -2.10438
  in kB      -1.40636    -1.41328    -1.39845     0.00412    -0.00390    -0.00345
  external pressure =       -1.41 kB  Pullay stress =        0.00 kB
 VOLUME and BASIS-vectors are now :
 -----------------------------------------------------------------------------
  energy-cutoff  :      600.00
  volume of cell :      597.05
      direct lattice vectors                 reciprocal lattice vectors
     7.517428793 -0.005793358 -0.008275950     0.132999811 -0.001514769 -0.021098797
     0.087000666  7.613965097  0.001785426     0.000066688  0.131344207 -0.031368487
     1.682923811  2.490063940 10.429821006     0.000105522 -0.000023686  0.095867551
  length of vectors
     7.517435581  7.614462345 10.854207350     0.134671465  0.135038095  0.095867612

VASP's OUTCAR for polymorph S269, relaxed in r2SCAN+D4
  FREE ENERGIE OF THE ION-ELECTRON SYSTEM (eV)
  ---------------------------------------------------
  free  energy   TOTEN  =      -348.40908542 eV
  energy  without entropy=     -348.40908542  energy(sigma->0) =     -348.40908542
  Edisp (eV):   -1.51441
  in kB      -0.84817    -0.85380    -0.85808     0.00435     0.00137    -0.00009
  external pressure =       -0.85 kB  Pullay stress =        0.00 kB
 VOLUME and BASIS-vectors are now :
 -----------------------------------------------------------------------------
  energy-cutoff  :      600.00
  volume of cell :      601.46
      direct lattice vectors                 reciprocal lattice vectors
     7.536788294 -0.010906864 -0.012827537     0.132644785 -0.001416815 -0.020961193
     0.082057250  7.629524675  0.003570477     0.000136400  0.131082952 -0.031314078
     1.679289506  2.496534769 10.457986361     0.000162653 -0.000046491  0.095605683
  length of vectors
     7.536807102  7.629966770 10.882195450     0.134298243  0.134771400  0.095605832

VASP's OUTCAR for polymorph F3, relaxed in r2SCAN+D3(BJ)
  FREE ENERGIE OF THE ION-ELECTRON SYSTEM (eV)
  ---------------------------------------------------
  free  energy   TOTEN  =      -697.92387707 eV
  energy  without entropy=     -697.92387707  energy(sigma->0) =     -697.92387707
 Edisp (eV)   -4.31599
  in kB      -1.47521    -1.46726    -1.04172     0.02232     0.01120     0.00189
  external pressure =       -1.33 kB  Pullay stress =        0.00 kB
 VOLUME and BASIS-vectors are now :
 -----------------------------------------------------------------------------
  energy-cutoff  :      600.00
  volume of cell :     1163.77
      direct lattice vectors                 reciprocal lattice vectors
     7.509225910  0.002794945  0.001065389     0.133167491  0.001063174  0.011505258
    -0.060025235  7.519315812 -0.000080820    -0.000051048  0.132990533  0.010916296
    -1.767173491 -1.692457490 20.610527632    -0.000006884  0.000000467  0.048518342
  length of vectors
     7.509226506  7.519555394 20.755268338     0.133667804  0.133437813  0.048518342

VASP's OUTCAR for polymorph F3, relaxed in r2SCAN+D4
  FREE ENERGIE OF THE ION-ELECTRON SYSTEM (eV)
  ---------------------------------------------------
  free  energy   TOTEN  =      -696.73442369 eV
  energy  without entropy=     -696.73442369  energy(sigma->0) =     -696.73442369
  Edisp (eV):   -3.10119
  in kB      -1.49878    -1.49925    -1.08595     0.02268     0.01081     0.00125
  external pressure =       -1.36 kB  Pullay stress =        0.00 kB
 VOLUME and BASIS-vectors are now :
 -----------------------------------------------------------------------------
  energy-cutoff  :      600.00
  volume of cell :     1172.26
      direct lattice vectors                 reciprocal lattice vectors
     7.527754888  0.005566734  0.001705868     0.132838386  0.001010496  0.011469261
    -0.057405405  7.539303801  0.000627878    -0.000100550  0.132636570  0.010880356
    -1.770405928 -1.695654722 20.654453223    -0.000010968 -0.000004116  0.048414431
  length of vectors
     7.527757139  7.539522371 20.799423550     0.133336424  0.133082125  0.048414433

VASP's OUTCAR for polymorph F3, relaxed in r2SCAN+rVV10
  FREE ENERGIE OF THE ION-ELECTRON SYSTEM (eV)
  ---------------------------------------------------
  free  energy   TOTEN  =      -682.57380498 eV
  energy  without entropy=     -682.57380498  energy(sigma->0) =     -682.57380498
  in kB      -1.34497    -1.34604    -0.90677    -0.01120    -0.00410     0.00753
  external pressure =       -1.20 kB  Pullay stress =        0.00 kB
 VOLUME and BASIS-vectors are now :
 -----------------------------------------------------------------------------
  energy-cutoff  :      600.00
  volume of cell :     1158.87
      direct lattice vectors                 reciprocal lattice vectors
     7.499237214 -0.001339881  0.004391510     0.133340285  0.001083231  0.011618112
    -0.061400681  7.507516709  0.004717543     0.000017348  0.133193058  0.011013743
    -1.779473241 -1.701658081 20.581550967    -0.000028455 -0.000030761  0.048582200
  length of vectors
     7.499238619  7.507769271 20.728299627     0.133849862  0.133647647  0.048582218

VASP's OUTCAR for polymorph S268, relaxed in r2SCAN+D3(BJ)
  FREE ENERGIE OF THE ION-ELECTRON SYSTEM (eV)
  ---------------------------------------------------
  free  energy   TOTEN  =     -1046.82915931 eV
  energy  without entropy=    -1046.82915931  energy(sigma->0) =    -1046.82915931
 Edisp (eV)   -6.42920
  in kB      -1.50252    -1.42518    -1.00377    -0.00864     0.01227     0.00096
  external pressure =       -1.31 kB  Pullay stress =        0.00 kB
 VOLUME and BASIS-vectors are now :
 -----------------------------------------------------------------------------
  energy-cutoff  :      600.00
  volume of cell :     1758.01
      direct lattice vectors                 reciprocal lattice vectors
     7.480210354  0.000000000  0.000000000     0.133686080 -0.001957534 -0.007864670
     0.110378971  7.538122555 -0.000000000     0.000000000  0.132659027 -0.002356115
     1.842269837  0.553736282 31.177643063     0.000000000  0.000000000  0.032074265
  length of vectors
     7.480210354  7.538930638 31.236933412     0.133931523  0.132679948  0.032074265

VASP's OUTCAR for polymorph S268, relaxed in r2SCAN+D4
  FREE ENERGIE OF THE ION-ELECTRON SYSTEM (eV)
  ---------------------------------------------------
  free  energy   TOTEN  =     -1045.06270964 eV
  energy  without entropy=    -1045.06270964  energy(sigma->0) =    -1045.06270964
  Edisp (eV):   -4.62042
  in kB      -1.51584    -1.44293    -1.01879    -0.00335     0.01227     0.00516
  external pressure =       -1.33 kB  Pullay stress =        0.00 kB
 VOLUME and BASIS-vectors are now :
 -----------------------------------------------------------------------------
  energy-cutoff  :      600.00
  volume of cell :     1771.84
      direct lattice vectors                 reciprocal lattice vectors
     7.497817436 -0.002820472 -0.009094563     0.133361917 -0.001907514 -0.007841695
     0.108143969  7.559096867  0.000408888     0.000046882  0.132290394 -0.002375711
     1.846107621  0.560721146 31.259934237     0.000038799 -0.000002285  0.031987580
  length of vectors
     7.497823482  7.559870417 31.319419057     0.133605881  0.132311732  0.031987604

VASP's OUTCAR for polymorph S268, relaxed in r2SCAN+rVV10
  FREE ENERGIE OF THE ION-ELECTRON SYSTEM (eV)
  ---------------------------------------------------
  free  energy   TOTEN  =     -1023.78389517 eV
  energy  without entropy=    -1023.78389517  energy(sigma->0) =    -1023.78389517
  in kB      -1.44200    -1.40512    -0.89126     0.05558     0.01329    -0.01121
  external pressure =       -1.25 kB  Pullay stress =        0.00 kB
 VOLUME and BASIS-vectors are now :
 -----------------------------------------------------------------------------
  energy-cutoff  :      600.00
  volume of cell :     1750.84
      direct lattice vectors                 reciprocal lattice vectors
     7.471404716 -0.000000000 -0.000000000     0.133843640 -0.001966200 -0.008038161
     0.110594729  7.528429232  0.000000000     0.000000000  0.132829833 -0.002376519
     1.877569719  0.556911478 31.127238416     0.000000000 -0.000000000  0.032126204
  length of vectors
     7.471404716  7.529241522 31.188786284     0.134099209  0.132851091  0.032126204

VASP's OUTCAR for polymorph S272, relaxed in r2SCAN+D3(BJ)
  FREE ENERGIE OF THE ION-ELECTRON SYSTEM (eV)
  ---------------------------------------------------
  free  energy   TOTEN  =      -697.83497761 eV
  energy  without entropy=     -697.83497761  energy(sigma->0) =     -697.83497761
 Edisp (eV)   -4.26768
  in kB      -1.50320    -1.48563    -1.02046    -0.00975    -0.03027    -0.00205
  external pressure =       -1.34 kB  Pullay stress =        0.00 kB
 VOLUME and BASIS-vectors are now :
 -----------------------------------------------------------------------------
  energy-cutoff  :      600.00
  volume of cell :     1176.86
      direct lattice vectors                 reciprocal lattice vectors
     7.454814069 -0.000114496 -0.004983449     0.134132897 -0.000737424 -0.012864499
     0.040759114  7.554160069 -0.008043725    -0.000012580  0.132354182 -0.021860005
     2.022771599  3.450908714 20.892801812     0.000031989  0.000050780  0.047851890
  length of vectors
     7.454815736  7.554274310 21.272271705     0.134750411  0.134147268  0.047851928

VASP's OUTCAR for polymorph S272, relaxed in r2SCAN+D4
  FREE ENERGIE OF THE ION-ELECTRON SYSTEM (eV)
  ---------------------------------------------------
  free  energy   TOTEN  =      -696.66270295 eV
  energy  without entropy=     -696.66270295  energy(sigma->0) =     -696.66270295
  Edisp (eV):   -3.06726
  in kB      -1.20001    -1.19099    -0.78479    -0.00181     0.00946     0.00251
  external pressure =       -1.06 kB  Pullay stress =        0.00 kB
 VOLUME and BASIS-vectors are now :
 -----------------------------------------------------------------------------
  energy-cutoff  :      600.00
  volume of cell :     1186.33
      direct lattice vectors                 reciprocal lattice vectors
     7.474396855  0.000656662 -0.007770908     0.133776833 -0.000775877 -0.012787161
     0.041647937  7.577761026 -0.024077497    -0.000033974  0.131896873 -0.021531692
     2.020670937  3.417676399 20.932501921     0.000049624  0.000151426  0.047743084
  length of vectors
     7.474400924  7.577913727 21.305709556     0.134388819  0.133642808  0.047743350

VASP's OUTCAR for polymorph S272, relaxed in r2SCAN+rVV10
  FREE ENERGIE OF THE ION-ELECTRON SYSTEM (eV)
  ---------------------------------------------------
  free  energy   TOTEN  =      -682.46418905 eV
  energy  without entropy=     -682.46418905  energy(sigma->0) =     -682.46418905
  in kB      -1.43077    -1.37626    -0.99826     0.01643     0.01032    -0.00501
  external pressure =       -1.27 kB  Pullay stress =        0.00 kB
 VOLUME and BASIS-vectors are now :
 -----------------------------------------------------------------------------
  energy-cutoff  :      600.00
  volume of cell :     1171.37
      direct lattice vectors                 reciprocal lattice vectors
     7.444324428  0.001305867  0.006194523     0.134341355 -0.000715278 -0.012865245
     0.039499893  7.543673971 -0.006945236    -0.000004807  0.132541021 -0.022164402
     2.015954533  3.487931618 20.857062700    -0.000039901  0.000044348  0.047941830
  length of vectors
     7.444327120  7.543780582 21.242570563     0.134957866  0.134381483  0.047941867

VASP's OUTCAR for polymorph S271, relaxed in r2SCAN+D3(BJ)
  FREE ENERGIE OF THE ION-ELECTRON SYSTEM (eV)
  ---------------------------------------------------
  free  energy   TOTEN  =      -697.83661558 eV
  energy  without entropy=     -697.83661558  energy(sigma->0) =     -697.83661558
 Edisp (eV)   -4.27223
  in kB      -1.48182    -1.34862    -0.93294    -0.01782     0.01022    -0.00203
  external pressure =       -1.25 kB  Pullay stress =        0.00 kB
 VOLUME and BASIS-vectors are now :
 -----------------------------------------------------------------------------
  energy-cutoff  :      600.00
  volume of cell :     1175.69
      direct lattice vectors                 reciprocal lattice vectors
     7.471213824 -0.002299819  0.001630307     0.133849172 -0.000902948 -0.010953684
     0.050955395  7.534700660  0.001542688     0.000041308  0.132719420 -0.002077673
     1.711387374  0.326421925 20.885488903    -0.000010451 -0.000009733  0.047881142
  length of vectors
     7.471214356  7.534873115 20.958030554     0.134299662  0.132735688  0.047881144

VASP's OUTCAR for polymorph S271, relaxed in r2SCAN+D4
  FREE ENERGIE OF THE ION-ELECTRON SYSTEM (eV)
  ---------------------------------------------------
  free  energy   TOTEN  =      -696.66226542 eV
  energy  without entropy=     -696.66226542  energy(sigma->0) =     -696.66226542
  Edisp (eV):   -3.07061
  in kB      -1.49647    -1.34772    -0.95177    -0.02460     0.01116    -0.00074
  external pressure =       -1.27 kB  Pullay stress =        0.00 kB
 VOLUME and BASIS-vectors are now :
 -----------------------------------------------------------------------------
  energy-cutoff  :      600.00
  volume of cell :     1184.96
      direct lattice vectors                 reciprocal lattice vectors
     7.491830011 -0.004810806 -0.000398493     0.133477611 -0.000849478 -0.010887955
     0.048570823  7.553129665  0.006144430     0.000084903  0.132396655 -0.002152973
     1.710320733  0.339430829 20.940680746     0.000002515 -0.000038864  0.047754364
  length of vectors
     7.491831566  7.553288331 21.013151130     0.133923642  0.132414187  0.047754380

VASP's OUTCAR for polymorph S271, relaxed in r2SCAN+rVV10
  FREE ENERGIE OF THE ION-ELECTRON SYSTEM (eV)
  ---------------------------------------------------
  free  energy   TOTEN  =      -682.46732465 eV
  energy  without entropy=     -682.46732465  energy(sigma->0) =     -682.46732465
  in kB      -1.55516    -1.34999    -1.07428    -0.00030    -0.03833    -0.01816
  external pressure =       -1.33 kB  Pullay stress =        0.00 kB
 VOLUME and BASIS-vectors are now :
 -----------------------------------------------------------------------------
  energy-cutoff  :      600.00
  volume of cell :     1170.29
      direct lattice vectors                 reciprocal lattice vectors
     7.461779651  0.004179695 -0.007887158     0.134005049 -0.000859735 -0.011086967
     0.049002003  7.522996613  0.008905355    -0.000076464  0.132928497 -0.001896024
     1.726646477  0.298334919 20.846355038     0.000050733 -0.000057111  0.047966632
  length of vectors
     7.461784990  7.523161473 20.919866877     0.134465658  0.132942040  0.047966693

VASP's OUTCAR for polymorph S299, relaxed in r2SCAN+D3(BJ)
  FREE ENERGIE OF THE ION-ELECTRON SYSTEM (eV)
  ---------------------------------------------------
  free  energy   TOTEN  =      -348.90268504 eV
  energy  without entropy=     -348.90268504  energy(sigma->0) =     -348.90268504
 Edisp (eV)   -2.06104
  in kB      -1.46889    -1.54830    -1.27857     0.00000     0.00000     0.00000
  external pressure =       -1.43 kB  Pullay stress =        0.00 kB
 VOLUME and BASIS-vectors are now :
 -----------------------------------------------------------------------------
  energy-cutoff  :      600.00
  volume of cell :      608.22
      direct lattice vectors                 reciprocal lattice vectors
     6.965017370  0.000000000  0.000000000     0.143574660  0.000000000  0.000000000
     0.000000000  7.340519690  0.000000000     0.000000000  0.136230137  0.000000000
     0.000000000  0.000000000 11.896255156     0.000000000  0.000000000  0.084060067
  length of vectors
     6.965017370  7.340519690 11.896255156     0.143574660  0.136230137  0.084060067

VASP's OUTCAR for polymorph S299, relaxed in r2SCAN+D4
  FREE ENERGIE OF THE ION-ELECTRON SYSTEM (eV)
  ---------------------------------------------------
  free  energy   TOTEN  =      -348.33838284 eV
  energy  without entropy=     -348.33838284  energy(sigma->0) =     -348.33838284
  Edisp (eV):   -1.48414
  in kB      -1.47236    -1.55430    -1.27935     0.00000     0.00000     0.00000
  external pressure =       -1.44 kB  Pullay stress =        0.00 kB
 VOLUME and BASIS-vectors are now :
 -----------------------------------------------------------------------------
  energy-cutoff  :      600.00
  volume of cell :      612.52
      direct lattice vectors                 reciprocal lattice vectors
     6.977972482  0.000000000  0.000000000     0.143308103  0.000000000  0.000000000
     0.000000000  7.360965026  0.000000000     0.000000000  0.135851753  0.000000000
     0.000000000  0.000000000 11.925014919     0.000000000  0.000000000  0.083857337
  length of vectors
     6.977972482  7.360965026 11.925014919     0.143308103  0.135851753  0.083857337

VASP's OUTCAR for polymorph S326, relaxed in r2SCAN+D3(BJ)
  FREE ENERGIE OF THE ION-ELECTRON SYSTEM (eV)
  ---------------------------------------------------
  free  energy   TOTEN  =      -348.93370922 eV
  energy  without entropy=     -348.93370922  energy(sigma->0) =     -348.93370922
 Edisp (eV)   -2.29674
  in kB      -1.74659    -1.49127    -1.65667     0.00000     0.00000     0.00672
  external pressure =       -1.63 kB  Pullay stress =        0.00 kB
 VOLUME and BASIS-vectors are now :
 -----------------------------------------------------------------------------
  energy-cutoff  :      600.00
  volume of cell :      544.96
      direct lattice vectors                 reciprocal lattice vectors
     6.855037359 -0.000000000  0.004389307     0.145880489 -0.000000000 -0.003691860
     0.000000000  8.165759990 -0.000000000     0.000000000  0.122462576  0.000000000
     0.246383610 -0.000000000  9.735624064    -0.000065770  0.000000000  0.102717216
  length of vectors
     6.855038764  8.165759990  9.738741233     0.145927198  0.122462576  0.102717238

VASP's OUTCAR for polymorph S326, relaxed in r2SCAN+D4
  FREE ENERGIE OF THE ION-ELECTRON SYSTEM (eV)
  ---------------------------------------------------
  free  energy   TOTEN  =      -348.29344150 eV
  energy  without entropy=     -348.29344150  energy(sigma->0) =     -348.29344150
  Edisp (eV):   -1.63373
  in kB      -1.61711    -1.11397    -1.53793     0.00000     0.00000     0.07838
  external pressure =       -1.42 kB  Pullay stress =        0.00 kB
 VOLUME and BASIS-vectors are now :
 -----------------------------------------------------------------------------
  energy-cutoff  :      600.00
  volume of cell :      551.25
      direct lattice vectors                 reciprocal lattice vectors
     6.871665335  0.000000000  0.007975155     0.145529503  0.000000000 -0.003767062
     0.000000000  8.238037581  0.000000000     0.000000000  0.121388133  0.000000000
     0.252075793  0.000000000  9.738216259    -0.000119182  0.000000000  0.102691295
  length of vectors
     6.871669963  8.238037581  9.741478230     0.145578251  0.121388133  0.102691365

VASP's OUTCAR for EuBr2 (P4/n), relaxed in r2SCAN+D3(BJ)
  FREE ENERGIE OF THE ION-ELECTRON SYSTEM (eV)
  ---------------------------------------------------
  free  energy   TOTEN  =      -734.91885455 eV
  energy  without entropy=     -734.91885455  energy(sigma->0) =     -734.91885455
 Edisp (eV)   -4.03334
  in kB      -3.09533    -3.09533    -2.93722     0.00000     0.00000     0.00000
  external pressure =       -3.04 kB  Pullay stress =        0.00 kB
 VOLUME and BASIS-vectors are now :
 -----------------------------------------------------------------------------
  energy-cutoff  :      600.00
  volume of cell :      920.20
      direct lattice vectors                 reciprocal lattice vectors
     0.000000000  0.000000000  7.015490501     0.000000000  0.000000000  0.142541708
    11.452814247  0.000000000  0.000000000     0.087314784  0.000000000  0.000000000
     0.000000000 11.452814247  0.000000000     0.000000000  0.087314784  0.000000000
  length of vectors
     7.015490501 11.452814247 11.452814247     0.142541708  0.087314784  0.087314784

VASP's OUTCAR for EuBr2 (P4/n), relaxed in r2SCAN+D4
  FREE ENERGIE OF THE ION-ELECTRON SYSTEM (eV)
  ---------------------------------------------------
  free  energy   TOTEN  =      -733.63925585 eV
  energy  without entropy=     -733.63925585  energy(sigma->0) =     -733.63925585
  Edisp (eV):   -2.72447
  in kB      -3.01506    -3.01506    -2.85739    -0.00000     0.00000     0.00000
  external pressure =       -2.96 kB  Pullay stress =        0.00 kB
 VOLUME and BASIS-vectors are now :
 -----------------------------------------------------------------------------
  energy-cutoff  :      600.00
  volume of cell :      928.54
      direct lattice vectors                 reciprocal lattice vectors
     0.000000000  0.000000000  7.046145765     0.000000000  0.000000000  0.141921560
    11.479516243  0.000000000  0.000000000     0.087111685  0.000000000  0.000000000
     0.000000000 11.479516243  0.000000000     0.000000000  0.087111685  0.000000000
  length of vectors
     7.046145765 11.479516243 11.479516243     0.141921560  0.087111685  0.087111685

VASP's OUTCAR for BaZnBr4, relaxed in r2SCAN+D3(BJ)
  FREE ENERGIE OF THE ION-ELECTRON SYSTEM (eV)
  ---------------------------------------------------
  free  energy   TOTEN  =      -404.78196728 eV
  energy  without entropy=     -404.78196728  energy(sigma->0) =     -404.78196728
 Edisp (eV)   -2.76757
  in kB      -0.12002     0.07713     0.10304     0.00000     0.00000     0.00000
  external pressure =        0.02 kB  Pullay stress =        0.00 kB
 VOLUME and BASIS-vectors are now :
 -----------------------------------------------------------------------------
  energy-cutoff  :      600.00
  volume of cell :      783.84
      direct lattice vectors                 reciprocal lattice vectors
    -7.614452044  0.000000000  0.000000000    -0.131329214  0.000000000  0.000000000
     0.000000000  0.000000000-10.100768199     0.000000000  0.000000000 -0.099002371
     0.000000000-10.191429290  0.000000000     0.000000000 -0.098121664  0.000000000
  length of vectors
     7.614452044 10.100768199 10.191429290     0.131329214  0.099002371  0.098121664

VASP's OUTCAR for BaZnBr4, relaxed in r2SCAN+D4
  FREE ENERGIE OF THE ION-ELECTRON SYSTEM (eV)
  ---------------------------------------------------
  free  energy   TOTEN  =      -404.07580916 eV
  energy  without entropy=     -404.07580916  energy(sigma->0) =     -404.07580916
  Edisp (eV):   -2.04199
  in kB      -0.21477    -0.01881    -0.00037     0.00000     0.00000     0.00000
  external pressure =       -0.08 kB  Pullay stress =        0.00 kB
 VOLUME and BASIS-vectors are now :
 -----------------------------------------------------------------------------
  energy-cutoff  :      600.00
  volume of cell :      790.28
      direct lattice vectors                 reciprocal lattice vectors
    -7.625310275  0.000000000  0.000000000    -0.131142205  0.000000000  0.000000000
     0.000000000  0.000000000-10.131479836     0.000000000  0.000000000 -0.098702264
     0.000000000-10.229469800  0.000000000     0.000000000 -0.097756777  0.000000000
  length of vectors
     7.625310275 10.131479836 10.229469800     0.131142205  0.098702264  0.097756777

VASP's OUTCAR for BaBr2, relaxed in r2SCAN+D3(BJ)
  FREE ENERGIE OF THE ION-ELECTRON SYSTEM (eV)
  ---------------------------------------------------
  free  energy   TOTEN  =      -249.22917655 eV
  energy  without entropy=     -249.22917655  energy(sigma->0) =     -249.22917655
 Edisp (eV)   -1.51050
  in kB      -0.22763    -0.23998    -0.22523     0.00000     0.00000     0.00000
  external pressure =       -0.23 kB  Pullay stress =        0.00 kB
 VOLUME and BASIS-vectors are now :
 -----------------------------------------------------------------------------
  energy-cutoff  :      600.00
  volume of cell :      405.89
      direct lattice vectors                 reciprocal lattice vectors
     0.000000000 -4.948143222  0.000000000     0.000000000 -0.202096010  0.000000000
    -8.257464372  0.000000000  0.000000000    -0.121102551  0.000000000  0.000000000
     0.000000000  0.000000000 -9.933972142     0.000000000  0.000000000 -0.100664667
  length of vectors
     4.948143222  8.257464372  9.933972142     0.202096010  0.121102551  0.100664667

VASP's OUTCAR for BaBr2, relaxed in r2SCAN+D4
  FREE ENERGIE OF THE ION-ELECTRON SYSTEM (eV)
  ---------------------------------------------------
  free  energy   TOTEN  =      -248.78299245 eV
  energy  without entropy=     -248.78299245  energy(sigma->0) =     -248.78299245
  Edisp (eV):   -1.05537
  in kB      -0.21056    -0.24021    -0.22519     0.00000     0.00000     0.00000
  external pressure =       -0.23 kB  Pullay stress =        0.00 kB
 VOLUME and BASIS-vectors are now :
 -----------------------------------------------------------------------------
  energy-cutoff  :      600.00
  volume of cell :      408.76
      direct lattice vectors                 reciprocal lattice vectors
     0.000000000 -4.962892664  0.000000000     0.000000000 -0.201495391  0.000000000
    -8.278123435  0.000000000  0.000000000    -0.120800325  0.000000000  0.000000000
     0.000000000  0.000000000 -9.949565668     0.000000000  0.000000000 -0.100506900
  length of vectors
     4.962892664  8.278123435  9.949565668     0.201495391  0.120800325  0.100506900

VASP's OUTCAR for BaBr2, relaxed in r2SCAN+rVV10
  FREE ENERGIE OF THE ION-ELECTRON SYSTEM (eV)
  ---------------------------------------------------
  free  energy   TOTEN  =      -244.6435259251 eV
  energy  without entropy=     -244.6435259251  energy(sigma->0) =     -244.64352593
  in kB       -0.1406371     -0.1552608     -0.1430238      0.0000000      0.0000000      0.0000000
  external PRESSURE =      -0.1463072 kB  Pullay stress =       0.0000000 kB
 VOLUME and BASIS-vectors are now :
 -----------------------------------------------------------------------------
  energy-cutoff  :      600.00
  volume of cell :      403.87
      direct lattice vectors                 reciprocal lattice vectors
     0.000000000 -4.936276403  0.000000000     0.000000000 -0.202581849  0.000000000
    -8.242690038  0.000000000  0.000000000    -0.121319617  0.000000000  0.000000000
     0.000000000  0.000000000 -9.925867663     0.000000000  0.000000000 -0.100746860
  length of vectors
     4.936276403  8.242690038  9.925867663     0.202581849  0.121319617  0.100746860

VASP's OUTCAR for EuBr2 (Pbca), relaxed in r2SCAN+D3(BJ)
  FREE ENERGIE OF THE ION-ELECTRON SYSTEM (eV)
  ---------------------------------------------------
  free  energy   TOTEN  =      -587.79610069 eV
  energy  without entropy=     -587.79610069  energy(sigma->0) =     -587.79610069
 Edisp (eV)   -3.09816
  in kB      -3.50924    -2.87913    -2.84452     0.00000     0.00000     0.00000
  external pressure =       -3.08 kB  Pullay stress =        0.00 kB
 VOLUME and BASIS-vectors are now :
 -----------------------------------------------------------------------------
  energy-cutoff  :      600.00
  volume of cell :      768.38
      direct lattice vectors                 reciprocal lattice vectors
    -7.232609926  0.000000000  0.000000000    -0.138262676  0.000000000  0.000000000
     0.000000000  0.000000000 -7.585318822     0.000000000  0.000000000 -0.131833615
     0.000000000-14.005727502  0.000000000     0.000000000 -0.071399361  0.000000000
  length of vectors
     7.232609926  7.585318822 14.005727502     0.138262676  0.131833615  0.071399361

VASP's OUTCAR for EuBr2 (Pbca), relaxed in r2SCAN+D4
  FREE ENERGIE OF THE ION-ELECTRON SYSTEM (eV)
  ---------------------------------------------------
  free  energy   TOTEN  =      -586.82057021 eV
  energy  without entropy=     -586.82057021  energy(sigma->0) =     -586.82057021
  Edisp (eV):   -2.10685
  in kB      -2.27333    -1.70103    -1.63340     0.00000     0.00000     0.00000
  external pressure =       -1.87 kB  Pullay stress =        0.00 kB
 VOLUME and BASIS-vectors are now :
 -----------------------------------------------------------------------------
  energy-cutoff  :      600.00
  volume of cell :      772.69
      direct lattice vectors                 reciprocal lattice vectors
    -7.246338872  0.000000000  0.000000000    -0.138000723  0.000000000  0.000000000
     0.000000000  0.000000000 -7.587460812     0.000000000  0.000000000 -0.131796397
     0.000000000-14.053635605  0.000000000     0.000000000 -0.071155965  0.000000000
  length of vectors
     7.246338872  7.587460812 14.053635605     0.138000723  0.131796397  0.071155965

VASP's OUTCAR for EuBr2 (Pbca), relaxed in r2SCAN+rVV10
  FREE ENERGIE OF THE ION-ELECTRON SYSTEM (eV)
  ---------------------------------------------------
  free  energy   TOTEN  =      -576.1274018016 eV
  energy  without entropy=     -576.1274018016  energy(sigma->0) =     -576.12740180
  in kB       -3.6371200     -3.1057794     -3.0125084      0.0000000      0.0000000      0.0000000
  external PRESSURE =      -3.2518026 kB  Pullay stress =       0.0000000 kB
 VOLUME and BASIS-vectors are now :
 -----------------------------------------------------------------------------
  energy-cutoff  :      600.00
  volume of cell :      764.59
      direct lattice vectors                 reciprocal lattice vectors
    -7.219180183  0.000000000  0.000000000    -0.138519884  0.000000000  0.000000000
     0.000000000  0.000000000 -7.593924300     0.000000000  0.000000000 -0.131684220
     0.000000000-13.946777425  0.000000000     0.000000000 -0.071701151  0.000000000
  length of vectors
     7.219180183  7.593924300 13.946777425     0.138519884  0.131684220  0.071701151

VASP's OUTCAR for ZnBr2 gas, relaxed in r2SCAN+D3(BJ)
  FREE ENERGIE OF THE ION-ELECTRON SYSTEM (eV)
  ---------------------------------------------------
  free  energy   TOTEN  =       -37.36568174 eV
  energy  without entropy=      -37.36568174  energy(sigma->0) =      -37.36568174
 Edisp (eV)   -0.02162
  in kB      -0.00797    -0.01534    -0.01302    -0.00017     0.00049     0.00067
  external pressure =       -0.01 kB  Pullay stress =        0.00 kB
 VOLUME and BASIS-vectors are now :
 -----------------------------------------------------------------------------
  energy-cutoff  :      600.00
  volume of cell :     2601.62
      direct lattice vectors                 reciprocal lattice vectors
    13.271510000  0.000000000  0.000000000     0.075349376 -0.000000000 -0.000000000
     0.000000000 13.576970000  0.000000000     0.000000000  0.073654136 -0.000000000
     0.000000000  0.000000000 14.438470000     0.000000000 -0.000000000  0.069259416
  length of vectors
    13.271510000 13.576970000 14.438470000     0.075349376  0.073654136  0.069259416

VASP's OUTCAR for ZnBr2 gas, relaxed in r2SCAN+D4
  FREE ENERGIE OF THE ION-ELECTRON SYSTEM (eV)
  ---------------------------------------------------
  free  energy   TOTEN  =       -37.36087053 eV
  energy  without entropy=      -37.36087053  energy(sigma->0) =      -37.36087053
  Edisp (eV):   -0.01681
  in kB      -0.00782    -0.01523    -0.01297    -0.00015     0.00054     0.00071
  external pressure =       -0.01 kB  Pullay stress =        0.00 kB
 VOLUME and BASIS-vectors are now :
 -----------------------------------------------------------------------------
  energy-cutoff  :      600.00
  volume of cell :     2601.62
      direct lattice vectors                 reciprocal lattice vectors
    13.271510000  0.000000000  0.000000000     0.075349376 -0.000000000 -0.000000000
     0.000000000 13.576970000  0.000000000     0.000000000  0.073654136 -0.000000000
     0.000000000  0.000000000 14.438470000     0.000000000 -0.000000000  0.069259416
  length of vectors
    13.271510000 13.576970000 14.438470000     0.075349376  0.073654136  0.069259416

VASP's OUTCAR for ZnBr2 gas, relaxed in r2SCAN+rVV10
  FREE ENERGIE OF THE ION-ELECTRON SYSTEM (eV)
  ---------------------------------------------------
  free  energy   TOTEN  =       -36.1284397742 eV
  energy  without entropy=      -36.1284397742  energy(sigma->0) =      -36.12843977
  in kB       -0.0051855     -0.0139083     -0.0127083     -0.0017045     -0.0023709     -0.0011808
  external PRESSURE =      -0.0106007 kB  Pullay stress =       0.0000000 kB
 VOLUME and BASIS-vectors are now :
 -----------------------------------------------------------------------------
  energy-cutoff  :      600.00
  volume of cell :     2601.62
      direct lattice vectors                 reciprocal lattice vectors
    13.271510000  0.000000000  0.000000000     0.075349376 -0.000000000 -0.000000000
     0.000000000 13.576970000  0.000000000     0.000000000  0.073654136 -0.000000000
     0.000000000  0.000000000 14.438470000     0.000000000 -0.000000000  0.069259416
  length of vectors
    13.271510000 13.576970000 14.438470000     0.075349376  0.073654136  0.069259416
